# Ordering by a cluster expansion and Monte Carlo: Ba3Sr2PbSe6O18

DFT here is VASP in r²SCAN+rVV10.

## The cells

The lattice of Ba3Sr2PbSe6O18 (F3), in its primitive cell (Å, degrees and fractional coordinates), with the shared sites' fillings Sr 0.333, Ba 0.5, Pb 0.167
Ama2; a 4.523, b 5.578, c 6.839, α 90.0, β 70.7, γ 90.0
O 0.734 0.015 0.660
O 0.033 0.250 0.867
O 0.734 0.485 0.660
O 0.394 0.515 0.340
O 0.394 0.985 0.340
O 0.900 0.750 0.133
Se 0.688 0.250 0.824
Se 0.512 0.750 0.176
Sr/Ba/Pb 0.932 0.250 0.287
Sr/Ba/Pb 0.219 0.750 0.713

The last line of VASP's OSZICAR on the fine mesh, in eV for the primitive cell
O2, 30 atoms: 1 F= -.42380472E+03 E0= -.42380472E+03  d E =-.151198E-97
O3, 30 atoms: 1 F= -.42379825E+03 E0= -.42379825E+03  d E =-.259307-102
O4, 30 atoms: 1 F= -.42379630E+03 E0= -.42379630E+03  d E =-.428428E-74
O5, 30 atoms: 1 F= -.42379534E+03 E0= -.42379534E+03  d E =-.117495-101
O6, 30 atoms: 1 F= -.42379359E+03 E0= -.42379359E+03  d E =-.542654E-61
O7, 30 atoms: 1 F= -.42379052E+03 E0= -.42379052E+03  d E =-.678558E-14
F3-89, 60 atoms: 1 F= -.84757213E+03 E0= -.84757213E+03  d E =-.151348E-50
O9, 30 atoms: 1 F= -.42378500E+03 E0= -.42378500E+03  d E =-.435153E-97
O10, 30 atoms: 1 F= -.42377990E+03 E0= -.42377990E+03  d E =-.373360E-88
O11, 30 atoms: 1 F= -.42377602E+03 E0= -.42377602E+03  d E =-.416802E-16
O12, 30 atoms: 1 F= -.42376174E+03 E0= -.42376174E+03  d E =-.153755E-94
F3-376, 60 atoms: 1 F= -.84752003E+03 E0= -.84752003E+03  d E =-.439226E-20
O15, 30 atoms: 1 F= -.42374745E+03 E0= -.42374745E+03  d E =-.206660-128
O16, 30 atoms: 1 F= -.42374104E+03 E0= -.42374104E+03  d E =-.813400E-17
F3-920, 60 atoms: 1 F= -.84745413E+03 E0= -.84745413E+03  d E =-.186689E-19
O18, 30 atoms: 1 F= -.42369030E+03 E0= -.42369030E+03  d E =-.191880E-50
O19, 30 atoms: 1 F= -.42367971E+03 E0= -.42367971E+03  d E =-.128932E-10

Orderings in DFT, in meV per atom from the lowest. Those without an earlier name are named O with their rank
| Ordering | Atoms | Space group | Volume (Å³/atom) | Gap in r²SCAN+rVV10 (eV) | DFT | Predicted with it left out |
| --- | --- | --- | --- | --- | --- | --- |
| F3-1 | 60 | P1 | 16.36 | 3.987 | 0.00 | −0.32 |
| O2 | 30 | P1 | 16.39 | 3.978 | 0.32 | 0.53 |
| O3 | 30 | P1 | 16.40 | 4.008 | 0.54 | 0.58 |
| O4 | 30 | P1 | 16.39 | 3.961 | 0.60 | 0.62 |
| O5 | 30 | P1 | 16.38 | 3.940 | 0.64 | 0.65 |
| O6 | 30 | P1 | 16.38 | 3.946 | 0.69 | 1.05 |
| O7 | 30 | P1 | 16.38 | 3.974 | 0.80 | 0.83 |
| F3-89 | 60 | P1 | 16.38 | 3.974 | 0.95 | 0.80 |
| O9 | 30 | P1 | 16.38 | 4.003 | 0.98 | 0.70 |
| O10 | 30 | Pm | 16.36 | 3.972 | 1.15 | 1.22 |
| O11 | 30 | P1 | 16.36 | 4.003 | 1.28 | 2.08 |
| O12 | 30 | P1 | 16.38 | 3.987 | 1.76 | 2.17 |
| F3-376 | 60 | P1 | 16.39 | 3.946 | 1.81 | 1.73 |
| O14 | 60 | P1 | 16.35 | 3.985 | 1.90 | 1.66 |
| O15 | 30 | P1 | 16.34 | 3.954 | 2.23 | 1.93 |
| O16 | 30 | P1 | 16.36 | 3.986 | 2.45 | 2.43 |
| F3-920 | 60 | P1 | 16.36 | 4.057 | 2.91 | 2.89 |
| O18 | 30 | P1 | 16.36 | 3.768 | 4.14 | 3.79 |
| O19 | 30 | P1 | 16.33 | 3.983 | 4.49 | 4.65 |

## The lowest new orderings as DFT relaxed them

O2: a 6.848, b 7.216, c 10.628, α 83.0, β 73.7, γ 77.8
O 0.335 0.472 0.457
O 0.098 0.439 0.237
O 0.330 0.774 0.292
O 0.677 0.589 0.075
O 0.681 0.907 0.926
O 0.917 0.822 0.095
Se 0.167 0.667 0.418
Se 0.849 0.724 0.980
Sr 0.695 0.561 0.322
Sr 0.317 0.808 0.053
O 0.324 0.819 0.807
O 0.139 0.805 0.544
O 0.324 0.122 0.640
O 0.676 0.900 0.389
O 0.673 0.229 0.241
O 0.849 0.167 0.436
Se 0.158 0.012 0.762
Se 0.835 0.054 0.308
Ba 0.707 0.907 0.655
Ba 0.290 0.132 0.390
O 0.330 0.137 0.117
O 0.112 0.155 0.886
O 0.328 0.469 0.988
O 0.671 0.260 0.744
O 0.672 0.558 0.570
O 0.869 0.533 0.751
Se 0.158 0.338 0.092
Se 0.834 0.397 0.643
Pb 0.686 0.246 0.994
Ba 0.291 0.480 0.727
Energy 0.32 meV per atom.

O3: a 5.593, b 6.800, c 13.189, α 101.3, β 89.6, γ 89.9
O 0.015 0.916 0.247
O 0.246 0.884 0.020
O 0.480 0.938 0.262
O 0.508 0.468 0.136
O 0.980 0.464 0.151
O 0.695 0.404 0.307
Se 0.242 0.079 0.237
Se 0.734 0.335 0.177
Sr 0.265 0.616 0.307
Ba 0.745 0.786 0.078
O 0.027 0.234 0.570
O 0.198 0.251 0.348
O 0.494 0.242 0.562
O 0.525 0.791 0.463
O 0.996 0.791 0.454
O 0.781 0.762 0.628
Se 0.256 0.397 0.560
Se 0.764 0.666 0.499
Pb 0.240 0.945 0.631
Sr 0.766 0.103 0.407
O 0.010 0.581 0.911
O 0.262 0.539 0.681
O 0.483 0.580 0.909
O 0.510 0.117 0.789
O 0.986 0.114 0.789
O 0.746 0.089 0.958
Se 0.247 0.733 0.899
Se 0.746 0.992 0.829
Ba 0.244 0.266 0.974
Ba 0.751 0.444 0.735
Energy 0.54 meV per atom.

O4: a 6.834, b 7.210, c 10.638, α 82.9, β 73.8, γ 78.4
O 0.324 0.481 0.469
O 0.150 0.450 0.221
O 0.326 0.779 0.294
O 0.672 0.576 0.062
O 0.678 0.904 0.927
O 0.905 0.805 0.101
Se 0.163 0.674 0.422
Se 0.845 0.718 0.977
Ba 0.711 0.564 0.318
Sr 0.310 0.794 0.055
O 0.319 0.818 0.805
O 0.128 0.821 0.542
O 0.317 0.138 0.652
O 0.671 0.915 0.403
O 0.677 0.217 0.233
O 0.859 0.187 0.425
Se 0.151 0.010 0.764
Se 0.836 0.056 0.308
Ba 0.702 0.911 0.660
Ba 0.292 0.140 0.390
O 0.329 0.129 0.114
O 0.084 0.136 0.898
O 0.333 0.454 0.968
O 0.672 0.261 0.747
O 0.659 0.564 0.585
O 0.884 0.527 0.754
Se 0.168 0.335 0.087
Se 0.834 0.401 0.646
Sr 0.688 0.241 0.990
Pb 0.306 0.477 0.723
Energy 0.60 meV per atom.

O5: a 6.857, b 7.212, c 10.637, α 82.8, β 73.3, γ 77.9
O 0.679 0.240 0.258
O 0.867 0.872 0.086
O 0.677 0.913 0.400
O 0.330 0.799 0.314
O 0.336 0.472 0.450
O 0.105 0.777 0.565
Se 0.846 0.059 0.315
Se 0.162 0.670 0.422
Pb 0.320 0.137 0.388
Sr 0.690 0.580 0.324
O 0.683 0.563 0.571
O 0.889 0.156 0.439
O 0.678 0.240 0.726
O 0.345 0.110 0.625
O 0.339 0.807 0.788
O 0.139 0.140 0.875
Se 0.839 0.391 0.642
Se 0.174 0.002 0.748
Ba 0.295 0.469 0.721
Sr 0.703 0.900 0.652
O 0.674 0.895 0.903
O 0.853 0.508 0.768
O 0.673 0.596 0.078
O 0.321 0.462 0.974
O 0.320 0.159 0.139
O 0.086 0.493 0.217
Se 0.835 0.736 0.976
Se 0.152 0.348 0.092
Ba 0.292 0.818 0.058
Ba 0.706 0.245 0.987
Energy 0.64 meV per atom.

O6: a 6.868, b 7.208, c 10.640, α 83.0, β 72.9, γ 78.0
O 0.667 0.229 0.237
O 0.859 0.831 0.096
O 0.673 0.928 0.409
O 0.320 0.797 0.309
O 0.317 0.499 0.479
O 0.084 0.834 0.553
Se 0.833 0.068 0.306
Se 0.151 0.685 0.429
Ba 0.288 0.153 0.394
Ba 0.704 0.578 0.321
O 0.682 0.574 0.593
O 0.867 0.204 0.415
O 0.677 0.249 0.733
O 0.332 0.132 0.646
O 0.326 0.803 0.782
O 0.131 0.118 0.900
Se 0.848 0.389 0.643
Se 0.162 0.010 0.760
Sr 0.316 0.467 0.723
Sr 0.686 0.914 0.656
O 0.682 0.885 0.901
O 0.914 0.482 0.760
O 0.673 0.568 0.059
O 0.335 0.446 0.960
O 0.339 0.144 0.123
O 0.142 0.475 0.213
Se 0.839 0.716 0.971
Se 0.171 0.338 0.087
Ba 0.294 0.804 0.055
Pb 0.697 0.236 0.987
Energy 0.69 meV per atom.

O7: a 5.593, b 6.868, c 12.982, α 99.8, β 90.7, γ 90.0
O 0.002 0.905 0.226
O 0.302 0.904 0.002
O 0.477 0.907 0.230
O 0.502 0.453 0.121
O 0.971 0.456 0.124
O 0.735 0.436 0.297
Se 0.240 0.057 0.217
Se 0.737 0.334 0.167
Ba 0.241 0.597 0.304
Sr 0.730 0.764 0.069
O 0.013 0.248 0.578
O 0.238 0.202 0.339
O 0.490 0.249 0.582
O 0.510 0.791 0.467
O 0.982 0.789 0.468
O 0.748 0.763 0.641
Se 0.250 0.396 0.565
Se 0.745 0.668 0.511
Ba 0.250 0.936 0.647
Ba 0.745 0.107 0.402
O 0.016 0.601 0.919
O 0.252 0.551 0.682
O 0.484 0.575 0.905
O 0.517 0.145 0.818
O 0.981 0.146 0.803
O 0.800 0.079 0.978
Se 0.256 0.737 0.892
Se 0.758 0.011 0.848
Sr 0.231 0.282 0.972
Pb 0.739 0.436 0.745
Energy 0.80 meV per atom.

O9: a 7.213, b 8.863, c 8.826, α 93.8, β 109.2, γ 109.7
O 0.709 0.677 0.015
O 0.378 0.538 0.634
O 0.845 0.516 0.845
O 0.562 0.187 0.856
O 0.684 0.015 0.683
O 0.907 0.127 0.998
Se 0.811 0.697 0.864
Se 0.652 0.031 0.865
Pb 0.792 0.426 0.119
Sr 0.630 0.281 0.590
O 0.031 0.346 0.671
O 0.737 0.180 0.294
O 0.229 0.215 0.532
O 0.855 0.834 0.510
O 0.036 0.687 0.360
O 0.224 0.821 0.674
Se 0.147 0.376 0.529
Se 0.980 0.699 0.534
Ba 0.131 0.088 0.792
Ba 0.967 0.963 0.257
O 0.393 0.026 0.354
O 0.064 0.831 0.971
O 0.533 0.861 0.194
O 0.223 0.516 0.195
O 0.391 0.361 0.045
O 0.559 0.458 0.368
Se 0.487 0.037 0.200
Se 0.321 0.364 0.213
Sr 0.453 0.758 0.452
Ba 0.288 0.624 0.919
Energy 0.98 meV per atom.

O10: a 5.567, b 6.863, c 13.043, α 99.9, β 90.0, γ 90.0
O 0.988 0.877 0.198
O 0.752 0.234 0.373
O 0.516 0.877 0.198
O 0.491 0.754 0.435
O 0.013 0.754 0.435
O 0.252 0.460 0.324
Se 0.752 0.005 0.160
Se 0.252 0.603 0.445
Ba 0.752 0.555 0.263
Ba 0.252 0.066 0.364
O 0.985 0.524 0.860
O 0.753 0.929 0.029
O 0.518 0.524 0.860
O 0.492 0.415 0.084
O 0.012 0.414 0.084
O 0.253 0.117 0.979
Se 0.752 0.658 0.823
Se 0.252 0.266 0.097
Sr 0.751 0.228 0.924
Ba 0.252 0.732 0.021
O 0.987 0.203 0.545
O 0.752 0.594 0.692
O 0.517 0.203 0.545
O 0.489 0.085 0.760
O 0.014 0.085 0.760
O 0.252 0.789 0.651
Se 0.752 0.330 0.503
Se 0.252 0.930 0.770
Sr 0.752 0.897 0.597
Pb 0.252 0.377 0.697
Energy 1.15 meV per atom.

O11: a 5.590, b 9.456, c 9.300, α 93.0, β 90.1, γ 89.5
O 0.997 0.679 0.993
O 0.699 0.608 0.294
O 0.521 0.691 0.985
O 0.489 0.357 0.980
O 0.021 0.354 0.979
O 0.254 0.394 0.739
Se 0.763 0.781 0.055
Se 0.256 0.288 0.881
Ba 0.750 0.507 0.788
Sr 0.267 0.540 0.159
O 0.991 0.013 0.654
O 0.784 0.919 0.944
O 0.519 0.013 0.653
O 0.484 0.698 0.623
O 0.019 0.696 0.648
O 0.198 0.712 0.390
Se 0.752 0.109 0.724
Se 0.241 0.621 0.541
Sr 0.765 0.842 0.461
Pb 0.241 0.867 0.823
O 0.986 0.380 0.309
O 0.754 0.249 0.617
O 0.514 0.359 0.316
O 0.495 0.003 0.317
O 0.022 0.010 0.313
O 0.268 0.059 0.079
Se 0.741 0.460 0.386
Se 0.260 0.944 0.214
Ba 0.757 0.168 0.125
Ba 0.251 0.207 0.496
Energy 1.28 meV per atom.

O12: a 6.861, b 7.200, c 10.660, α 82.7, β 73.5, γ 77.3
O 0.669 0.236 0.252
O 0.894 0.869 0.078
O 0.675 0.902 0.395
O 0.329 0.781 0.299
O 0.328 0.475 0.460
O 0.111 0.804 0.549
Se 0.832 0.059 0.315
Se 0.159 0.669 0.419
Ba 0.287 0.135 0.390
Sr 0.687 0.566 0.327
O 0.679 0.568 0.573
O 0.847 0.165 0.445
O 0.679 0.247 0.731
O 0.346 0.113 0.632
O 0.345 0.813 0.798
O 0.141 0.153 0.878
Se 0.839 0.395 0.641
Se 0.179 0.009 0.756
Ba 0.296 0.477 0.725
Sr 0.705 0.907 0.650
O 0.677 0.896 0.905
O 0.865 0.516 0.760
O 0.682 0.602 0.078
O 0.316 0.474 0.986
O 0.328 0.142 0.122
O 0.085 0.448 0.234
Se 0.847 0.735 0.974
Se 0.153 0.340 0.091
Pb 0.319 0.817 0.049
Ba 0.708 0.247 0.988
Energy 1.76 meV per atom.

O15: a 5.574, b 6.862, c 12.999, α 99.7, β 90.0, γ 90.0
O 0.014 0.918 0.250
O 0.248 0.876 0.006
O 0.483 0.920 0.250
O 0.510 0.469 0.141
O 0.986 0.469 0.143
O 0.744 0.430 0.312
Se 0.247 0.069 0.230
Se 0.747 0.344 0.182
Sr 0.250 0.611 0.308
Ba 0.748 0.780 0.072
O 0.008 0.242 0.572
O 0.244 0.240 0.340
O 0.489 0.242 0.572
O 0.514 0.784 0.462
O 0.983 0.784 0.462
O 0.748 0.745 0.635
Se 0.249 0.391 0.558
Se 0.749 0.657 0.504
Ba 0.249 0.928 0.640
Pb 0.750 0.095 0.408
O 0.009 0.580 0.898
O 0.248 0.538 0.677
O 0.488 0.580 0.898
O 0.514 0.137 0.797
O 0.982 0.137 0.797
O 0.748 0.110 0.970
Se 0.248 0.729 0.886
Se 0.748 0.014 0.840
Ba 0.248 0.274 0.976
Sr 0.749 0.434 0.734
Energy 2.23 meV per atom.

O16: a 7.192, b 8.840, c 8.827, α 93.9, β 108.9, γ 109.5
O 0.697 0.675 0.008
O 0.411 0.503 0.637
O 0.885 0.536 0.866
O 0.539 0.182 0.853
O 0.710 0.030 0.698
O 0.896 0.153 0.014
Se 0.816 0.703 0.868
Se 0.654 0.039 0.872
Sr 0.791 0.423 0.117
Ba 0.633 0.298 0.586
O 0.060 0.359 0.693
O 0.724 0.185 0.290
O 0.193 0.187 0.530
O 0.897 0.848 0.533
O 0.025 0.675 0.361
O 0.233 0.774 0.681
Se 0.158 0.368 0.540
Se 0.982 0.689 0.540
Pb 0.130 0.098 0.792
Ba 0.957 0.956 0.252
O 0.380 0.021 0.345
O 0.055 0.854 0.977
O 0.525 0.863 0.176
O 0.198 0.509 0.175
O 0.368 0.358 0.022
O 0.560 0.478 0.335
Se 0.476 0.039 0.191
Se 0.313 0.366 0.196
Ba 0.463 0.754 0.459
Sr 0.295 0.620 0.927
Energy 2.45 meV per atom.

O18: a 4.539, b 8.831, c 13.103, α 77.2, β 80.3, γ 74.8
O 0.483 0.771 0.116
O 0.969 0.996 0.127
O 0.346 0.930 0.271
O 0.895 0.715 0.396
O 0.727 0.876 0.556
O 0.416 0.676 0.533
Se 0.350 0.962 0.138
Se 0.784 0.690 0.529
Sr 0.470 0.616 0.319
Ba 0.737 0.050 0.348
O 0.156 0.115 0.450
O 0.644 0.344 0.452
O 1.000 0.267 0.606
O 0.553 0.045 0.727
O 0.390 0.209 0.884
O 0.093 0.994 0.873
Se 0.021 0.305 0.472
Se 0.459 0.019 0.861
Sr 0.133 0.949 0.648
Ba 0.397 0.388 0.680
O 0.821 0.458 0.782
O 0.305 0.679 0.778
O 0.640 0.621 0.937
O 0.204 0.406 0.062
O 0.055 0.550 0.226
O 0.752 0.342 0.207
Se 0.675 0.649 0.802
Se 0.116 0.366 0.196
Ba 0.797 0.281 0.984
Pb 0.072 0.715 0.018
Energy 4.14 meV per atom.

O19: a 7.206, b 8.723, c 8.886, α 93.8, β 107.7, γ 110.3
O 0.724 0.686 0.020
O 0.406 0.525 0.635
O 0.878 0.531 0.866
O 0.528 0.170 0.847
O 0.696 0.011 0.692
O 0.883 0.137 0.001
Se 0.827 0.707 0.870
Se 0.638 0.026 0.864
Pb 0.803 0.428 0.121
Ba 0.635 0.296 0.589
O 0.055 0.352 0.687
O 0.744 0.184 0.314
O 0.210 0.197 0.532
O 0.867 0.840 0.520
O 0.029 0.682 0.357
O 0.219 0.801 0.666
Se 0.159 0.374 0.538
Se 0.973 0.692 0.530
Sr 0.122 0.090 0.785
Ba 0.968 0.966 0.257
O 0.384 0.016 0.353
O 0.072 0.859 0.964
O 0.541 0.861 0.198
O 0.198 0.511 0.186
O 0.354 0.346 0.024
O 0.546 0.472 0.337
Se 0.497 0.040 0.208
Se 0.303 0.360 0.198
Sr 0.457 0.755 0.453
Ba 0.304 0.631 0.922
Energy 4.49 meV per atom.

## Every temperature

Canonical Monte Carlo (mchammer), cooling 16 boxes of 12×12×6 cells with 1728 shared sites, for about 46 kept sweeps at each temperature. Energies are from the lowest ordering in DFT, and ± is the standard error over the boxes. Vibrations are left out. The random limit has 2.30 meV per atom (± 0.27 over refits, in its height over the lowest ordering's fitted energy), and an entropy of 0.2023 k per atom, from which the rest is integrated. Its error grows on cooling, and can take it below zero
| T (K) | Energy (meV/atom) | Heat capacity (k per shared site) | Entropy (k/atom) | Free energy (meV/atom) |
| --- | --- | --- | --- | --- |
| 40000 | 2.29 ± 0.00 | 0.000 ± 0.000 | 0.2023 | −694.95 |
| 16000 | 2.28 ± 0.00 | 0.000 ± 0.000 | 0.2023 | −276.61 |
| 9000 | 2.27 ± 0.00 | 0.000 ± 0.000 | 0.2023 | −154.60 |
| 6000 | 2.25 ± 0.00 | 0.000 ± 0.000 | 0.2022 | −102.31 |
| 4000 | 2.23 ± 0.00 | 0.001 ± 0.000 | 0.2022 | −67.46 |
| 3000 | 2.20 ± 0.00 | 0.002 ± 0.000 | 0.2021 | −50.04 |
| 2400 | 2.18 ± 0.00 | 0.003 ± 0.000 | 0.2020 | −39.59 |
| 2000 | 2.16 ± 0.00 | 0.004 ± 0.000 | 0.2019 | −32.63 |
| 1700 | 2.13 ± 0.00 | 0.006 ± 0.000 | 0.2017 | −27.42 |
| 1450 | 2.10 ± 0.00 | 0.008 ± 0.001 | 0.2015 | −23.07 |
| 1200 | 2.06 ± 0.00 | 0.012 ± 0.001 | 0.2011 | −18.74 |
| 1050 | 2.02 ± 0.00 | 0.016 ± 0.001 | 0.2007 | −16.14 |
| 900 | 1.97 ± 0.00 | 0.021 ± 0.001 | 0.2001 | −13.55 |
| 780 | 1.92 ± 0.00 | 0.033 ± 0.002 | 0.1994 | −11.48 |
| 680 | 1.85 ± 0.00 | 0.042 ± 0.003 | 0.1983 | −9.77 |
| 600 | 1.79 ± 0.00 | 0.052 ± 0.003 | 0.1971 | −8.41 |
| 520 | 1.69 ± 0.00 | 0.079 ± 0.005 | 0.1952 | −7.05 |
| 450 | 1.59 ± 0.00 | 0.100 ± 0.004 | 0.1926 | −5.88 |
| 390 | 1.45 ± 0.00 | 0.148 ± 0.010 | 0.1889 | −4.90 |
| 340 | 1.31 ± 0.00 | 0.181 ± 0.014 | 0.1842 | −4.09 |
| 300 | 1.14 ± 0.00 | 0.236 ± 0.012 | 0.1783 | −3.47 |
| 260 | 0.95 ± 0.00 | 0.327 ± 0.014 | 0.1701 | −2.87 |
| 249 | 0.88 ± 0.00 | 0.351 ± 0.013 | 0.1670 | −2.71 |
| 239 | 0.81 ± 0.00 | 0.403 ± 0.022 | 0.1637 | −2.56 |
| 230 | 0.75 ± 0.00 | 0.423 ± 0.015 | 0.1607 | −2.44 |
| 225 | 0.70 ± 0.00 | 0.448 ± 0.019 | 0.1582 | −2.37 |
| 220 | 0.67 ± 0.00 | 0.423 ± 0.016 | 0.1565 | −2.30 |
| 210 | 0.57 ± 0.00 | 0.488 ± 0.015 | 0.1515 | −2.17 |
| 201 | 0.50 ± 0.00 | 0.565 ± 0.028 | 0.1471 | −2.05 |
| 195 | 0.43 ± 0.00 | 0.558 ± 0.028 | 0.1435 | −1.98 |
| 191 | 0.39 ± 0.01 | 0.606 ± 0.031 | 0.1411 | −1.93 |
| 182 | 0.29 ± 0.01 | 0.550 ± 0.031 | 0.1343 | −1.82 |
| 170 | 0.16 ± 0.01 | 0.595 ± 0.043 | 0.1258 | −1.69 |
| 163 | 0.07 ± 0.01 | 0.503 ± 0.045 | 0.1194 | −1.61 |
| 153 | −0.03 ± 0.01 | 0.460 ± 0.045 | 0.1121 | −1.51 |
| 145 | −0.10 ± 0.01 | 0.428 ± 0.028 | 0.1067 | −1.44 |
| 125 | −0.25 ± 0.01 | 0.382 ± 0.045 | 0.0941 | −1.26 |
| 105 | −0.38 ± 0.00 | 0.211 ± 0.030 | 0.0811 | −1.11 |
| 90 | −0.46 ± 0.00 | 0.198 ± 0.039 | 0.0712 | −1.01 |
| 75 | −0.53 ± 0.00 | 0.175 ± 0.021 | 0.0606 | −0.93 |
| 62 | −0.59 ± 0.00 | 0.172 ± 0.022 | 0.0515 | −0.86 |
| 50 | −0.64 ± 0.01 | 0.155 ± 0.016 | 0.0406 | −0.81 |
| 40 | −0.68 ± 0.01 | 0.159 ± 0.032 | 0.0301 | −0.78 |

Order of Sr/Ba/Pb in those boxes. α is the Warren–Cowley parameter of a shell, with its number of neighbours: negative where unlike neighbours are commoner than by chance. The strongest wave's share of the occupations' variance, and the correlation beyond a quarter of the box along each axis (a root mean square), are near 0 without long-range order
| T (K) | α at 4.52 Å (4) | α at 4.52 Å (2) | α at 4.64 Å (2) | α at 5.58 Å (2) | α at 6.48 Å (4) | Strongest wave | Far along a | Far along b | Far along c |
| --- | --- | --- | --- | --- | --- | --- | --- | --- | --- |
| 40000 | 0.000 | −0.004 | −0.002 | 0.004 | −0.001 | 0.008 | 0.02 | 0.02 | 0.02 |
| 16000 | 0.001 | −0.001 | 0.002 | −0.003 | −0.005 | 0.008 | 0.02 | 0.02 | 0.02 |
| 9000 | 0.002 | −0.006 | 0.005 | −0.006 | −0.004 | 0.008 | 0.02 | 0.02 | 0.02 |
| 6000 | 0.001 | −0.011 | 0.008 | 0.001 | −0.004 | 0.008 | 0.02 | 0.02 | 0.02 |
| 4000 | 0.003 | −0.017 | 0.008 | −0.004 | −0.004 | 0.008 | 0.02 | 0.02 | 0.02 |
| 3000 | 0.003 | −0.025 | 0.015 | −0.005 | −0.007 | 0.008 | 0.02 | 0.02 | 0.02 |
| 2400 | 0.003 | −0.024 | 0.018 | −0.005 | −0.007 | 0.008 | 0.02 | 0.02 | 0.02 |
| 2000 | 0.002 | −0.030 | 0.024 | −0.003 | −0.010 | 0.008 | 0.02 | 0.02 | 0.02 |
| 1700 | 0.006 | −0.037 | 0.025 | −0.005 | −0.011 | 0.008 | 0.02 | 0.02 | 0.02 |
| 1450 | 0.006 | −0.042 | 0.031 | −0.009 | −0.013 | 0.008 | 0.02 | 0.02 | 0.02 |
| 1200 | 0.006 | −0.052 | 0.038 | −0.006 | −0.019 | 0.008 | 0.02 | 0.02 | 0.02 |
| 1050 | 0.009 | −0.061 | 0.043 | −0.012 | −0.022 | 0.008 | 0.02 | 0.02 | 0.02 |
| 900 | 0.009 | −0.071 | 0.054 | −0.013 | −0.027 | 0.009 | 0.02 | 0.02 | 0.02 |
| 780 | 0.009 | −0.083 | 0.057 | −0.012 | −0.032 | 0.009 | 0.02 | 0.02 | 0.02 |
| 680 | 0.011 | −0.096 | 0.073 | −0.011 | −0.039 | 0.009 | 0.02 | 0.02 | 0.02 |
| 600 | 0.013 | −0.105 | 0.081 | −0.013 | −0.043 | 0.009 | 0.02 | 0.02 | 0.02 |
| 520 | 0.014 | −0.128 | 0.099 | −0.012 | −0.054 | 0.010 | 0.02 | 0.02 | 0.02 |
| 450 | 0.014 | −0.150 | 0.117 | −0.013 | −0.066 | 0.011 | 0.02 | 0.02 | 0.02 |
| 390 | 0.014 | −0.178 | 0.138 | −0.014 | −0.084 | 0.012 | 0.02 | 0.02 | 0.02 |
| 340 | 0.015 | −0.208 | 0.162 | −0.015 | −0.102 | 0.014 | 0.03 | 0.02 | 0.02 |
| 300 | 0.015 | −0.247 | 0.188 | −0.015 | −0.127 | 0.016 | 0.04 | 0.02 | 0.03 |
| 260 | 0.013 | −0.287 | 0.217 | −0.017 | −0.153 | 0.022 | 0.05 | 0.03 | 0.03 |
| 249 | 0.013 | −0.301 | 0.224 | −0.020 | −0.162 | 0.023 | 0.06 | 0.03 | 0.03 |
| 239 | 0.012 | −0.318 | 0.235 | −0.019 | −0.172 | 0.027 | 0.07 | 0.03 | 0.03 |
| 230 | 0.012 | −0.331 | 0.244 | −0.019 | −0.181 | 0.030 | 0.09 | 0.04 | 0.04 |
| 225 | 0.011 | −0.342 | 0.249 | −0.022 | −0.187 | 0.035 | 0.10 | 0.04 | 0.04 |
| 220 | 0.011 | −0.349 | 0.254 | −0.019 | −0.193 | 0.036 | 0.10 | 0.04 | 0.04 |
| 210 | 0.009 | −0.369 | 0.264 | −0.024 | −0.204 | 0.047 | 0.13 | 0.05 | 0.05 |
| 201 | 0.008 | −0.386 | 0.273 | −0.026 | −0.215 | 0.057 | 0.16 | 0.06 | 0.06 |
| 195 | 0.006 | −0.400 | 0.281 | −0.026 | −0.224 | 0.066 | 0.18 | 0.07 | 0.07 |
| 191 | 0.006 | −0.409 | 0.284 | −0.028 | −0.230 | 0.078 | 0.19 | 0.07 | 0.08 |
| 182 | 0.004 | −0.432 | 0.297 | −0.026 | −0.246 | 0.115 | 0.24 | 0.10 | 0.12 |
| 170 | 0.000 | −0.461 | 0.314 | −0.021 | −0.267 | 0.159 | 0.30 | 0.14 | 0.17 |
| 163 | −0.001 | −0.479 | 0.326 | −0.016 | −0.282 | 0.238 | 0.34 | 0.18 | 0.25 |
| 153 | −0.004 | −0.502 | 0.335 | −0.018 | −0.294 | 0.277 | 0.38 | 0.21 | 0.29 |
| 145 | −0.005 | −0.517 | 0.343 | −0.013 | −0.303 | 0.314 | 0.41 | 0.23 | 0.33 |
| 125 | −0.008 | −0.549 | 0.352 | −0.014 | −0.316 | 0.365 | 0.47 | 0.28 | 0.39 |
| 105 | −0.010 | −0.579 | 0.359 | −0.019 | −0.324 | 0.399 | 0.53 | 0.30 | 0.43 |
| 90 | −0.013 | −0.597 | 0.361 | −0.025 | −0.327 | 0.424 | 0.57 | 0.32 | 0.46 |
| 75 | −0.016 | −0.612 | 0.361 | −0.031 | −0.329 | 0.438 | 0.61 | 0.33 | 0.48 |
| 62 | −0.018 | −0.619 | 0.359 | −0.037 | −0.333 | 0.448 | 0.64 | 0.35 | 0.51 |
| 50 | −0.026 | −0.624 | 0.353 | −0.046 | −0.344 | 0.460 | 0.68 | 0.36 | 0.54 |
| 40 | −0.032 | −0.626 | 0.348 | −0.051 | −0.356 | 0.470 | 0.71 | 0.37 | 0.56 |

The three sizes side by side, as 6×6×4 / 12×6×6 / 12×12×6 cells, with about 1586 / 143 / 46 kept sweeps at each temperature. A larger box whose energy stays above a smaller one's may have fallen out of equilibrium, and its entropy is then too high
| T (K) | Energy (meV/atom) | Heat capacity (k per shared site) | Strongest wave of Sr/Ba/Pb |
| --- | --- | --- | --- |
| 40000 | 2.29 / 2.29 / 2.29 | 0.00 / 0.00 / 0.00 | 0.04 / 0.01 / 0.01 |
| 16000 | 2.28 / 2.28 / 2.28 | 0.00 / 0.00 / 0.00 | 0.04 / 0.01 / 0.01 |
| 9000 | 2.27 / 2.27 / 2.27 | 0.00 / 0.00 / 0.00 | 0.04 / 0.01 / 0.01 |
| 6000 | 2.25 / 2.25 / 2.25 | 0.00 / 0.00 / 0.00 | 0.04 / 0.01 / 0.01 |
| 4000 | 2.23 / 2.23 / 2.23 | 0.00 / 0.00 / 0.00 | 0.04 / 0.01 / 0.01 |
| 3000 | 2.20 / 2.20 / 2.20 | 0.00 / 0.00 / 0.00 | 0.04 / 0.01 / 0.01 |
| 2400 | 2.19 / 2.18 / 2.18 | 0.00 / 0.00 / 0.00 | 0.04 / 0.01 / 0.01 |
| 2000 | 2.16 / 2.16 / 2.16 | 0.00 / 0.00 / 0.00 | 0.04 / 0.01 / 0.01 |
| 1700 | 2.13 / 2.13 / 2.13 | 0.01 / 0.01 / 0.01 | 0.04 / 0.01 / 0.01 |
| 1450 | 2.10 / 2.10 / 2.10 | 0.01 / 0.01 / 0.01 | 0.04 / 0.01 / 0.01 |
| 1200 | 2.06 / 2.06 / 2.06 | 0.01 / 0.01 / 0.01 | 0.04 / 0.02 / 0.01 |
| 1050 | 2.02 / 2.03 / 2.02 | 0.02 / 0.02 / 0.02 | 0.04 / 0.02 / 0.01 |
| 900 | 1.97 / 1.97 / 1.97 | 0.02 / 0.02 / 0.02 | 0.04 / 0.02 / 0.01 |
| 780 | 1.92 / 1.91 / 1.92 | 0.03 / 0.03 / 0.03 | 0.04 / 0.02 / 0.01 |
| 680 | 1.85 / 1.85 / 1.85 | 0.04 / 0.04 / 0.04 | 0.04 / 0.02 / 0.01 |
| 600 | 1.78 / 1.78 / 1.79 | 0.06 / 0.06 / 0.05 | 0.04 / 0.02 / 0.01 |
| 520 | 1.69 / 1.69 / 1.69 | 0.08 / 0.08 / 0.08 | 0.04 / 0.02 / 0.01 |
| 450 | 1.58 / 1.58 / 1.59 | 0.11 / 0.11 / 0.10 | 0.05 / 0.02 / 0.01 |
| 390 | 1.44 / 1.45 / 1.45 | 0.15 / 0.15 / 0.15 | 0.05 / 0.02 / 0.01 |
| 340 | 1.29 / 1.31 / 1.31 | 0.21 / 0.19 / 0.18 | 0.06 / 0.02 / 0.01 |
| 300 | 1.12 / 1.15 / 1.14 | 0.28 / 0.24 / 0.24 | 0.07 / 0.03 / 0.02 |
| 260 | 0.89 / 0.95 / 0.95 | 0.38 / 0.33 / 0.33 | 0.09 / 0.03 / 0.02 |
| 249 | 0.81 / 0.88 / 0.88 | 0.40 / 0.37 / 0.35 | 0.09 / 0.04 / 0.02 |
| 239 | 0.74 / 0.81 / 0.81 | 0.42 / 0.37 / 0.40 | 0.10 / 0.04 / 0.03 |
| 230 | 0.67 / 0.75 / 0.75 | 0.46 / 0.41 / 0.42 | 0.11 / 0.05 / 0.03 |
| 225 | 0.64 / 0.71 / 0.70 | 0.47 / 0.43 / 0.45 | 0.11 / 0.05 / 0.03 |
| 220 | 0.60 / 0.67 / 0.67 | 0.49 / 0.43 / 0.42 | 0.12 / 0.05 / 0.04 |
| 210 | 0.51 / 0.60 / 0.57 | 0.50 / 0.47 / 0.49 | 0.13 / 0.06 / 0.05 |
| 201 | 0.43 / 0.52 / 0.50 | 0.51 / 0.50 / 0.57 | 0.14 / 0.07 / 0.06 |
| 195 | 0.38 / 0.46 / 0.43 | 0.50 / 0.52 / 0.56 | 0.15 / 0.08 / 0.07 |
| 191 | 0.33 / 0.43 / 0.39 | 0.52 / 0.60 / 0.61 | 0.16 / 0.09 / 0.08 |
| 182 | 0.27 / 0.33 / 0.29 | 0.54 / 0.54 / 0.55 | 0.17 / 0.11 / 0.11 |
| 170 | 0.14 / 0.22 / 0.16 | 0.50 / 0.56 / 0.60 | 0.19 / 0.14 / 0.16 |
| 163 | 0.10 / 0.14 / 0.07 | 0.49 / 0.54 / 0.50 | 0.19 / 0.17 / 0.24 |
| 153 | 0.01 / 0.05 / −0.03 | 0.49 / 0.52 / 0.46 | 0.21 / 0.19 / 0.28 |
| 145 | −0.05 / −0.02 / −0.10 | 0.46 / 0.41 / 0.43 | 0.23 / 0.21 / 0.31 |
| 125 | −0.20 / −0.17 / −0.25 | 0.45 / 0.35 / 0.38 | 0.24 / 0.25 / 0.36 |
| 105 | −0.37 / −0.30 / −0.38 | 0.41 / 0.37 / 0.21 | 0.22 / 0.26 / 0.40 |
| 90 | −0.46 / −0.38 / −0.46 | 0.35 / 0.26 / 0.20 | 0.22 / 0.28 / 0.42 |
| 75 | −0.56 / −0.47 / −0.53 | 0.25 / 0.25 / 0.18 | 0.22 / 0.29 / 0.44 |
| 62 | −0.62 / −0.54 / −0.59 | 0.18 / 0.17 / 0.17 | 0.20 / 0.29 / 0.45 |
| 50 | −0.65 / −0.59 / −0.64 | 0.16 / 0.15 / 0.16 | 0.21 / 0.29 / 0.46 |
| 40 | −0.68 / −0.63 / −0.68 | 0.14 / 0.14 / 0.16 | 0.21 / 0.29 / 0.47 |
